# Optical properties: K6Rb6Tl6Hg7Au7F32, polymorph S73

The nominal charges in K6Rb6Tl6Hg7Au7F32 are K +1, Rb +1, Tl +1, Hg +1, Au +1 and F -1.

Optical properties of K6Rb6Tl6Hg7Au7F32 in polymorph S73
Structure: S73 (P1), 64 atoms
Method: independent electrons in r²SCAN+rVV10, with an assumed damping of 0.1 eV
Left out: excitons, local fields (not in the ±; a field response has them), transitions that need a phonon, spin–orbit coupling in the spectrum, bands over 24 eV up, off-diagonal parts between bands
Not reliable: VASP's plasma energy along an axis with only two k-points, where symmetry can cancel the velocity, and so the anisotropy and the infrared along it
Not in the ±: the smearing and the few k-points, which can lower or raise VASP's plasma energy, in other structures often by over 10%
Not converged with the k-mesh: the plasma energy, and so the infrared


VASP, squared plasma energy along x, y, z (eV²; no gap; filling smeared by 0.2 eV; no spin)
2×2×2: 0.000, 0.000, 0.000
3×2×2: 0.465, 0.001, 0.000
4×2×2: 0.844, 0.001, 0.000
mean without 2×2×2, where symmetry cancels every velocity: 0.654, 0.001, -0.000
no free electrons' plasma edge (ε₁ is already positive at 0.1 eV) along: y, z

First and highest prominent peaks of the mean ε₂ between bands from 0.3 to 10 eV
3.26 eV: 4.19
5.66 eV: 2.25
6.90 eV: 2.30

Colour of reflected daylight (CIELAB)
L* 53, a* 4, b* 1

Values (of the mean spectrum of three close k-meshes; ± is their scatter, and at least the last digit; the free electrons' part leaves out the 2×2×2 mesh; the count along a₂ and a₃ wasn't varied)
Plasma energy of the free electrons, as a root mean square (eV): 0.47 ± 0.10
Greatest principal plasma energy (eV): 0.81 ± 0.17
Plasma edge along x, where ε₁ first rises through zero (eV): 0.23 ± 0.01
Reflectance at 193 nm (%): 9.1 ± 0.1
Reflectance at 450 nm (%): 21.4 ± 1.0
Reflectance at 589 nm (%): 22.4 ± 1.0
Reflectance at 1550 nm (%): 14.7 ± 0.9



Wall time and hardware
Rough PBE steps, only to start the orbitals (for the spectrum), in VASP at 600 eV, 64 atoms of S73 (P1), 16 k-points, 408 bands: 5416 s on 16 CPU cores (AMD EPYC)
r²SCAN+rVV10, self-consistent (for the spectrum), in VASP at 600 eV, 64 atoms of S73 (P1), 16 k-points, 408 bands: 5148 s on 16 CPU cores (AMD EPYC)
r²SCAN+rVV10, dielectric function at the held density (for the spectrum; 2 runs of its k-mesh series together), in VASP at 600 eV, 64 atoms of S73 (P1), 8 k-points, 688 bands: 6744 s on 16 CPU cores (AMD EPYC)
r²SCAN+rVV10, dielectric function at the held density (for the spectrum), in VASP at 600 eV, 64 atoms of S73 (P1), 12 k-points, 688 bands: 5197 s on 16 CPU cores (AMD EPYC)

Further known sources of error: the limited number of empty bands.
